# A search for the voltage window for F1-1: K2Na2Ca10Ag3HgCl28

Its self-consistent runs, the preliminary ones and those for corrections included. Energies and band edges depend on the cutoff and k-points, and different programs and functionals share no zero
| Program | Functional | Cutoff (eV) | Cell | Å³/atom | k-points | Energy (eV) | Pressure (GPa) | Largest force (eV/Å) |
| --- | --- | --- | --- | --- | --- | --- | --- | --- |
| VASP | r2scan+rvv10 (spin) | 500 | Ag1Cl1 | 21.444 | 10 | −25.80402 |  | 0.0000 |
| VASP | r2scan+rvv10 | 600 | Ag1Cl1 | 20.829 | 8 | −25.82017 | 0.029 | 0.0000 |
| VASP | r2scan+rvv10 | 600 | Ag1Cl1 | 20.829 | 29 | −25.83056 | 0.046 | 0.0000 |
| VASP | r2scan+rvv10 (spin) | 500 | Ca4Cl8 | 27.810 | 8 | −126.04360 |  | 0.0229 |
| VASP | r2scan+rvv10 | 600 | Ca4Cl8 | 27.161 | 6 | −126.08878 | 0.046 | 0.0058 |
| VASP | r2scan+rvv10 | 600 | Ca4Cl8 | 27.161 | 20 | −126.09356 | 0.093 | 0.0058 |
| VASP | r2scan+rvv10 (spin) | 500 | Hg2Cl2 | 28.271 | 12 | −111.72820 |  | 0.0287 |
| VASP | r2scan+rvv10 | 600 | Hg2Cl2 | 26.911 | 8 | −111.76092 | −0.021 | 0.0008 |
| VASP | r2scan+rvv10 | 600 | Hg2Cl2 | 26.911 | 27 | −111.76523 | 0.081 | 0.0091 |
| VASP | r2scan+rvv10 (spin) | 500 | Na1Cl1 | 21.943 | 10 | −13.30872 |  | 0.0000 |
| VASP | r2scan+rvv10 | 600 | Na1Cl1 | 21.407 | 8 | −13.31157 | 0.001 | 0.0000 |
| VASP | r2scan+rvv10 | 600 | Na1Cl1 | 21.407 | 22 | −13.31332 | 0.087 | 0.0000 |
| VASP | r2scan+rvv10 (spin) | 500 | K4Ca8Cl20 | 24.955 | 5 | −326.78875 |  | 0.0339 |
| VASP | r2scan+rvv10 | 600 | K4Ca8Cl20 | 24.210 | 4 | −326.92789 | 0.021 | 0.0173 |
| VASP | r2scan+rvv10 | 600 | K4Ca8Cl20 | 24.210 | 12 | −326.93379 | 0.091 | 0.0182 |
| VASP | r2scan+rvv10 (spin) | 500 | Ag2Cl2 | 21.457 | 22 | −51.61039 |  | 0.0165 |
| VASP | r2scan+rvv10 | 600 | Ag2Cl2 | 20.805 | 14 | −51.65873 | 0.026 | 0.0067 |
| VASP | r2scan+rvv10 | 600 | Ag2Cl2 | 20.805 | 74 | −51.66153 | 0.107 | 0.0050 |
| VASP | r2scan+rvv10 (spin) | 500 | Cl16Ca8 | 25.134 | 5 | −252.26196 |  | 0.0472 |
| VASP | r2scan+rvv10 | 600 | Cl16Ca8 | 24.484 | 5 | −252.37546 | 0.020 | 0.0044 |
| VASP | r2scan+rvv10 | 600 | Cl16Ca8 | 24.484 | 16 | −252.37615 | 0.073 | 0.0047 |
| VASP | r2scan+rvv10 (spin) | 500 | Ca2Cl4 | 28.445 | 10 | −62.99577 |  | 0.0089 |
| VASP | r2scan+rvv10 | 600 | Ca2Cl4 | 27.323 | 10 | −63.03186 | 0.008 | 0.0036 |
| VASP | r2scan+rvv10 | 600 | Ca2Cl4 | 27.323 | 35 | −63.03462 | 0.057 | 0.0029 |
| VASP | r2scan+rvv10 (spin) | 500 | Ag8Hg1 | 17.832 | 9 | −198.20646 |  | 0.0385 |
| VASP | r2scan+rvv10 | 600 | Ag8Hg1 | 17.386 | 11 | −198.83191 | 0.036 | 0.0005 |
| VASP | r2scan+rvv10 (spin) | 500 | Ag8Hg1 | 17.386 | 26 | −198.59508 |  | 0.0530 |
| VASP | r2scan+rvv10 | 500 | Ag8Hg1 | 17.386 | 26 | −198.59508 |  | 0.0502 |
| VASP | r2scan+rvv10 | 600 | Ag8Hg1 | 17.386 | 42 | −198.79033 | 0.058 | 0.0717 |
| VASP | r2scan+rvv10 (spin) | 500 | K2Ca2Cl6 | 27.754 | 10 | −100.28597 |  | 0.0162 |
| VASP | r2scan+rvv10 | 600 | K2Ca2Cl6 | 26.812 | 6 | −100.33103 | 0.031 | 0.0025 |
| VASP | r2scan+rvv10 | 600 | K2Ca2Cl6 | 26.812 | 28 | −100.33261 | 0.082 | 0.0024 |
| VASP | r2scan+rvv10 (spin) | 500 | Na2Ca2Cl6 | 26.357 | 5 | −89.54324 |  | 0.0344 |
| VASP | r2scan+rvv10 | 600 | Na2Ca2Cl6 | 25.566 | 4 | −89.58592 | 0.011 | 0.0099 |
| VASP | r2scan+rvv10 | 600 | Na2Ca2Cl6 | 25.566 | 16 | −89.58647 | 0.088 | 0.0107 |
| VASP | r2scan+rvv10 (spin) | 500 | Ag3Cl4 | 23.251 | 19 | −83.69706 |  | 0.0850 |
| VASP | r2scan+rvv10 | 600 | Ag3Cl4 | 22.203 | 28 | −83.78776 | −0.028 | 0.0083 |
| VASP | r2scan+rvv10 (spin) | 500 | Ag3Cl4 | 22.203 | 50 | −83.72714 |  | 0.0432 |
| VASP | r2scan+rvv10 | 500 | Ag3Cl4 | 22.203 | 50 | −83.72714 |  | 0.0410 |
| VASP | r2scan+rvv10 (spin) | 500 | Ag3Cl4 | 22.203 | 50 | −83.72714 |  | 0.0424 |
| VASP | r2scan+rvv10 | 600 | Ag3Cl4 | 22.203 | 152 | −83.79566 | 0.036 | 0.0428 |
| VASP | r2scan+rvv10 (spin) | 500 | Hg4Cl8 | 28.817 | 8 | −250.47770 |  | 0.0342 |
| VASP | r2scan+rvv10 | 600 | Hg4Cl8 | 26.480 | 6 | −250.61967 | 0.037 | 0.0074 |
| VASP | r2scan+rvv10 | 600 | Hg4Cl8 | 26.524 | 6 | −250.61997 | 0.018 | 0.0017 |
| VASP | r2scan+rvv10 | 600 | Hg4Cl8 | 26.524 | 22 | −250.64598 | 0.062 | 0.0121 |
| VASP | r2scan+rvv10 (spin) | 500 | Ag5Cl6 | 22.174 | 10 | −135.33415 |  | 0.1053 |
| VASP | r2scan+rvv10 (spin) | 600 | Ag5Cl6 | 21.436 | 15 | −135.53293 | 0.017 | 0.0042 |
| VASP | r2scan+rvv10 (spin) | 600 | Ag5Cl6 | 21.442 | 15 | −135.53293 | 0.021 | 0.0042 |
| VASP | r2scan+rvv10 (spin) | 500 | Ag5Cl6 | 21.436 | 22 | −135.38940 |  | 0.0181 |
| VASP | r2scan+rvv10 | 500 | Ag5Cl6 | 21.436 | 22 | −135.38940 |  | 0.0194 |
| VASP | r2scan+rvv10 (spin) | 500 | Ag5Cl6 | 21.436 | 22 | −135.38940 |  | 0.0218 |
| VASP | r2scan+rvv10 (spin) | 500 | Ag5Cl6 | 21.436 | 22 | −135.38940 |  | 0.0219 |
| VASP | r2scan+rvv10 (spin) | 500 | Ag5Cl6 | 21.436 | 22 | −135.38940 |  | 0.0187 |
| VASP | r2scan+rvv10 | 600 | Ag5Cl6 | 21.436 | 68 | −135.49512 | 0.120 | 0.0257 |
| VASP | r2scan+rvv10 (spin) | 500 | K2Ag2Cl6 | 25.742 | 6 | −101.16508 |  | 0.0228 |
| VASP | r2scan+rvv10 (spin) | 600 | K2Ag2Cl6 | 25.115 | 6 | −101.24085 | −0.021 | 0.0092 |
| VASP | r2scan+rvv10 | 500 | K2Ag2Cl6 | 25.115 | 13 | −101.33794 |  | 0.0123 |
| VASP | r2scan+rvv10 (spin) | 500 | K2Ag2Cl6 | 25.115 | 13 | −101.33794 |  | 0.0117 |
| VASP | r2scan+rvv10 (spin) | 500 | K2Ag2Cl6 | 25.115 | 13 | −101.33794 |  | 0.0113 |
| VASP | r2scan+rvv10 (spin) | 600 | K2Ag2Cl6 | 25.115 | 32 | −101.35094 | −0.095 | 0.0110 |
| VASP | r2scan+rvv10 (spin) | 600 | K2Ag2Cl6 | 25.115 | 32 | −101.35094 | −0.098 | 0.0108 |
| VASP | r2scan+rvv10 (spin) | 500 | K1Hg5Cl11 | 28.504 | 6 | −331.78528 |  | 0.0583 |
| VASP | r2scan+rvv10 | 600 | K1Hg5Cl11 | 26.726 | 6 | −331.93546 | 0.022 | 0.0054 |
| VASP | r2scan+rvv10 | 600 | K1Hg5Cl11 | 26.726 | 16 | −331.93671 | 0.095 | 0.0065 |
